# Fermi surface and conduction: Fr3Pd5, polymorph S128

Fr3Pd5 is treated as an alloy, with no charges.

The Fermi surface of state S8, which stands for 0% of the polymorph at 300 K (VASP, r²SCAN without spin polarisation or U; no spin–orbit coupling; BoltzTraP2; directions are Cartesian; ± is the change on a mesh twice as coarse)
| Quantity at 300 K | Value |
| --- | --- |
| Bands that are partly filled | 6 |
| The widest one's width (eV) | 1.11 |
| States per eV and atom | 0.58 ± 0.05 |
| Mean σ/τ (10¹⁹ S/(m s)) | 17 ± 6 |
| Unscreened plasma energy along (0.00, 1.00, 0.01) (eV) | 1.49 ± 0.02 |
| Unscreened plasma energy along (1.00, 0.00, 0.00) (eV) | 2.9 ± 0.5 |
| Unscreened plasma energy along (0.00, −0.01, 1.00) (eV) | 3.7 ± 1.0 |
| Root mean square speed (10⁶ m/s) | 0.44 |
| Resistivity times free path, for grains side by side (10⁻¹⁶ Ω m²) | 29 ± 5 |
| Seebeck coefficient with one time between collisions (μV/K) | +5 ± 5 |

Conditions
Two bands touch within 0.1 eV of the Fermi level. The Fourier series rounds that crossing, which tends to make the density of states too high and the speeds too low. Spin–orbit coupling, which is strong on Fr, may split bands and reshape the sheets.

Wall time and hardware
VASP, r²SCAN, the density and the bands on the dense mesh, with their sums; 16 atoms; 5638 s on 16 CPUs (AMD EPYC)
